# A comparison of methods: CeV3SbF20 (part 2 of 2)

The nominal charges in CeV3SbF20 are Ce +3, V +4, Sb +5 and F -1.

VASP's OUTCAR for polymorph S8, relaxed in r2SCAN+rVV10
  FREE ENERGIE OF THE ION-ELECTRON SYSTEM (eV)
  ---------------------------------------------------
  free  energy   TOTEN  =      -477.64794037 eV
  energy  without entropy=     -477.58802132  energy(sigma->0) =     -477.61798084
  in kB      -7.60492    -5.42782    -6.36196    -0.58795     0.77914    -1.07051
  external pressure =       -6.46 kB  Pullay stress =        0.00 kB
 VOLUME and BASIS-vectors are now :
 -----------------------------------------------------------------------------
  energy-cutoff  :      600.00
  volume of cell :      718.41
      direct lattice vectors                 reciprocal lattice vectors
     5.377165802  0.000000000  0.000000000     0.185971576 -0.027563028 -0.017989307
     1.519790417 10.254236884  0.000000000     0.000000000  0.097520665 -0.016762934
     1.592248860  2.239576961 13.029045781     0.000000000 -0.000000000  0.076751592
  length of vectors
     5.377165802 10.366249900 13.315667289     0.188861756  0.098950877  0.076751592

VASP's OUTCAR for polymorph S10, relaxed in r2SCAN+D3(BJ)
  FREE ENERGIE OF THE ION-ELECTRON SYSTEM (eV)
  ---------------------------------------------------
  free  energy   TOTEN  =      -494.04849266 eV
  energy  without entropy=     -494.00064631  energy(sigma->0) =     -494.02456948
 Edisp (eV)   -2.37099
  in kB      -5.65272    -7.77186    -6.24218    -0.33175    -0.43318    -0.19922
  external pressure =       -6.56 kB  Pullay stress =        0.00 kB
 VOLUME and BASIS-vectors are now :
 -----------------------------------------------------------------------------
  energy-cutoff  :      600.00
  volume of cell :      708.61
      direct lattice vectors                 reciprocal lattice vectors
     7.562364000 -0.000000000  0.000000000     0.132233783 -0.024817592 -0.037667752
     1.688733000  8.997954000  0.000000000     0.000000000  0.111136376 -0.022634749
     3.364462000  2.120915000 10.413670000    -0.000000000 -0.000000000  0.096027625
  length of vectors
     7.562364000  9.155052994 11.147304959     0.139715947  0.113417926  0.096027625

VASP's OUTCAR for polymorph S10, relaxed in r2SCAN+D4
  FREE ENERGIE OF THE ION-ELECTRON SYSTEM (eV)
  ---------------------------------------------------
  free  energy   TOTEN  =      -493.69680595 eV
  energy  without entropy=     -493.65119609  energy(sigma->0) =     -493.67400102
  Edisp (eV):   -2.01542
  in kB      -4.53687    -7.21779    -4.37248    -0.77423     1.27545     0.19509
  external pressure =       -5.38 kB  Pullay stress =        0.00 kB
 VOLUME and BASIS-vectors are now :
 -----------------------------------------------------------------------------
  energy-cutoff  :      600.00
  volume of cell :      708.27
      direct lattice vectors                 reciprocal lattice vectors
     7.567670237 -0.000000000  0.000000000     0.132141064 -0.024867336 -0.038048591
     1.688082831  8.970203389  0.000000000     0.000000000  0.111480192 -0.022019045
     3.392058166  2.060795337 10.433597697    -0.000000000 -0.000000000  0.095844217
  length of vectors
     7.567670237  9.127659748 11.163014688     0.139740261  0.113633937  0.095844217

VASP's OUTCAR for polymorph S10, relaxed in r2SCAN+rVV10
  FREE ENERGIE OF THE ION-ELECTRON SYSTEM (eV)
  ---------------------------------------------------
  free  energy   TOTEN  =      -477.62373182 eV
  energy  without entropy=     -477.57287922  energy(sigma->0) =     -477.59830552
  in kB      -9.04245   -10.96938    -9.61518    -0.12633    -0.21040    -0.31967
  external pressure =       -9.88 kB  Pullay stress =        0.00 kB
 VOLUME and BASIS-vectors are now :
 -----------------------------------------------------------------------------
  energy-cutoff  :      600.00
  volume of cell :      708.61
      direct lattice vectors                 reciprocal lattice vectors
     7.562364000 -0.000000000  0.000000000     0.132233783 -0.024817592 -0.037667752
     1.688733000  8.997954000  0.000000000     0.000000000  0.111136376 -0.022634749
     3.364462000  2.120915000 10.413670000    -0.000000000 -0.000000000  0.096027625
  length of vectors
     7.562364000  9.155052994 11.147304959     0.139715947  0.113417926  0.096027625

VASP's OUTCAR for polymorph S37, relaxed in r2SCAN+rVV10
  FREE ENERGIE OF THE ION-ELECTRON SYSTEM (eV)
  ---------------------------------------------------
  free  energy   TOTEN  =      -477.42153846 eV
  energy  without entropy=     -477.35836519  energy(sigma->0) =     -477.38995183
  in kB      -4.89780    -5.49976    -6.68666    -0.13581    -0.29268     0.16218
  external pressure =       -5.69 kB  Pullay stress =        0.00 kB
 VOLUME and BASIS-vectors are now :
 -----------------------------------------------------------------------------
  energy-cutoff  :      600.00
  volume of cell :      695.09
      direct lattice vectors                 reciprocal lattice vectors
     5.373007000  0.000000000 -0.000000000     0.186115522  0.051315038  0.042876647
    -2.678721000  9.715506000  0.000000000     0.000000000  0.102928247  0.010801698
    -2.682309000 -1.397387000 13.315554000     0.000000000 -0.000000000  0.075100142
  length of vectors
     5.373007000 10.078025751 13.654722638     0.197764070  0.103493481  0.075100142

VASP's OUTCAR for VF4, relaxed in r2SCAN+D3(BJ)
  FREE ENERGIE OF THE ION-ELECTRON SYSTEM (eV)
  ---------------------------------------------------
  free  energy   TOTEN  =       -88.66017589 eV
  energy  without entropy=      -88.66017589  energy(sigma->0) =      -88.66017589
 Edisp (eV)   -0.48755
  in kB      -9.03461   -10.12979    -9.58993     0.00000     0.00000     0.60427
  external pressure =       -9.58 kB  Pullay stress =        0.00 kB
 VOLUME and BASIS-vectors are now :
 -----------------------------------------------------------------------------
  energy-cutoff  :      600.00
  volume of cell :      122.94
      direct lattice vectors                 reciprocal lattice vectors
     0.000000000 -4.959403326  0.000000000    -0.000000000 -0.201637160  0.000000000
    -5.274555495  0.000000000 -0.023794757    -0.189131539 -0.000000000 -0.101501484
     2.516094091 -0.000000000 -4.688332898     0.000959902  0.000000000 -0.212780282
  length of vectors
     4.959403326  5.274609167  5.320826518     0.201637160  0.214646897  0.212782447

VASP's OUTCAR for VF4, relaxed in r2SCAN+D4
  FREE ENERGIE OF THE ION-ELECTRON SYSTEM (eV)
  ---------------------------------------------------
  free  energy   TOTEN  =       -88.57339684 eV
  energy  without entropy=      -88.57339684  energy(sigma->0) =      -88.57339684
  Edisp (eV):   -0.39945
  in kB      -7.93927    -9.15515    -8.98833     0.00000     0.00000     0.27350
  external pressure =       -8.69 kB  Pullay stress =        0.00 kB
 VOLUME and BASIS-vectors are now :
 -----------------------------------------------------------------------------
  energy-cutoff  :      600.00
  volume of cell :      123.31
      direct lattice vectors                 reciprocal lattice vectors
     0.000000000 -4.964926747  0.000000000     0.000000000 -0.201412841  0.000000000
    -5.282933429  0.000000000 -0.027555568    -0.188760236  0.000000000 -0.101331248
     2.516740024  0.000000000 -4.688192929     0.001109467  0.000000000 -0.212706212
  length of vectors
     4.964926747  5.283005293  5.321008672     0.201412841  0.214239232  0.212709106

VASP's OUTCAR for VF4, relaxed in r2SCAN+rVV10
  FREE ENERGIE OF THE ION-ELECTRON SYSTEM (eV)
  ---------------------------------------------------
  free  energy   TOTEN  =       -85.44886413 eV
  energy  without entropy=      -85.44886413  energy(sigma->0) =      -85.44886413
  in kB      -9.51204    -9.45242    -9.43889     0.00000     0.00000    -0.04623
  external pressure =       -9.47 kB  Pullay stress =        0.00 kB
 VOLUME and BASIS-vectors are now :
 -----------------------------------------------------------------------------
  energy-cutoff  :      600.00
  volume of cell :      119.84
      direct lattice vectors                 reciprocal lattice vectors
    -0.000000000 -4.908091862  0.000000000    -0.000000000 -0.203745168  0.000000000
    -5.209854758  0.000000000 -0.001879836    -0.191906916  0.000000000 -0.102583961
     2.504690012 -0.000000000 -4.685599275     0.000076992 -0.000000000 -0.213378716
  length of vectors
     4.908091862  5.209855097  5.313032338     0.203745168  0.217604535  0.213378730

VASP's OUTCAR for VF3, relaxed in r2SCAN+D3(BJ)
  FREE ENERGIE OF THE ION-ELECTRON SYSTEM (eV)
  ---------------------------------------------------
  free  energy   TOTEN  =       -77.66730688 eV
  energy  without entropy=      -77.66730688  energy(sigma->0) =      -77.66730688
 Edisp (eV)   -0.48124
  in kB     -10.36993   -10.28321   -10.43855     0.00000     0.00000    -0.05343
  external pressure =      -10.36 kB  Pullay stress =        0.00 kB
 VOLUME and BASIS-vectors are now :
 -----------------------------------------------------------------------------
  energy-cutoff  :      600.00
  volume of cell :       96.83
      direct lattice vectors                 reciprocal lattice vectors
     0.000000000 -4.954269398 -0.000000000    -0.114818366 -0.201846109 -0.075529273
    -4.353745911  2.477134699 -0.001456492    -0.229711252 -0.000000000  0.071695042
    -1.401288289  2.477134699 -4.489734289     0.000074519  0.000000000 -0.222753588
  length of vectors
     4.954269398  5.009121869  5.315780203     0.244192096  0.240639644  0.222753601

VASP's OUTCAR for VF3, relaxed in r2SCAN+D4
  FREE ENERGIE OF THE ION-ELECTRON SYSTEM (eV)
  ---------------------------------------------------
  free  energy   TOTEN  =       -77.55110553 eV
  energy  without entropy=      -77.55110553  energy(sigma->0) =      -77.55110553
  Edisp (eV):   -0.36201
  in kB     -10.29508   -10.25596   -10.50697     0.00000    -0.00000    -0.04787
  external pressure =      -10.35 kB  Pullay stress =        0.00 kB
 VOLUME and BASIS-vectors are now :
 -----------------------------------------------------------------------------
  energy-cutoff  :      600.00
  volume of cell :       97.52
      direct lattice vectors                 reciprocal lattice vectors
     0.000000000 -4.973560860 -0.000000000    -0.114421220 -0.201063188 -0.075540453
    -4.368689338  2.486780430 -0.001710839    -0.228929693 -0.000000000  0.071725201
    -1.406357862  2.486780430 -4.488758054     0.000087254  0.000000000 -0.222806108
  length of vectors
     4.973560860  5.026880381  5.320795825     0.243361831  0.239902707  0.222806125

VASP's OUTCAR for SbF5, relaxed in r2SCAN+D3(BJ)
  FREE ENERGIE OF THE ION-ELECTRON SYSTEM (eV)
  ---------------------------------------------------
  free  energy   TOTEN  =       -55.85238817 eV
  energy  without entropy=      -55.85238817  energy(sigma->0) =      -55.85238817
 Edisp (eV)   -0.29256
  in kB      -4.30340    -4.30340    -4.41120     0.00181    -0.00000    -0.00000
  external pressure =       -4.34 kB  Pullay stress =        0.00 kB
 VOLUME and BASIS-vectors are now :
 -----------------------------------------------------------------------------
  energy-cutoff  :      600.00
  volume of cell :       81.79
      direct lattice vectors                 reciprocal lattice vectors
     0.000000000 -0.000000000 -4.059677992    -0.157538492  0.000000000 -0.246324955
     3.173827511 -3.173827511 -2.029838996     0.157538492 -0.157538492  0.000000000
    -3.173827511 -3.173827511  2.029838996    -0.157538492 -0.157538492  0.000000000
  length of vectors
     4.059677992  4.926114948  4.926114948     0.292394186  0.222793072  0.222793072

VASP's OUTCAR for SbF5, relaxed in r2SCAN+D4
  FREE ENERGIE OF THE ION-ELECTRON SYSTEM (eV)
  ---------------------------------------------------
  free  energy   TOTEN  =       -55.84949821 eV
  energy  without entropy=      -55.84949821  energy(sigma->0) =      -55.84949821
  Edisp (eV):   -0.28906
  in kB      -4.29409    -4.29409    -4.24256     0.00181    -0.00000    -0.00000
  external pressure =       -4.28 kB  Pullay stress =        0.00 kB
 VOLUME and BASIS-vectors are now :
 -----------------------------------------------------------------------------
  energy-cutoff  :      600.00
  volume of cell :       81.96
      direct lattice vectors                 reciprocal lattice vectors
     0.000000000  0.000000000 -4.059859274    -0.157377744 -0.000000000 -0.246313956
     3.177069313 -3.177069313 -2.029929637     0.157377744 -0.157377744  0.000000000
    -3.177069313 -3.177069313  2.029929637    -0.157377744 -0.157377744  0.000000000
  length of vectors
     4.059859274  4.930329925  4.930329925     0.292298340  0.222565740  0.222565740

VASP's OUTCAR for SbF5 gas, relaxed in r2SCAN+D3(BJ)
  FREE ENERGIE OF THE ION-ELECTRON SYSTEM (eV)
  ---------------------------------------------------
  free  energy   TOTEN  =       -54.79799660 eV
  energy  without entropy=      -54.79799660  energy(sigma->0) =      -54.79799660
 Edisp (eV)   -0.02750
  in kB      -0.07479    -0.04628    -0.09597    -0.00286    -0.00930     0.00378
  external pressure =       -0.07 kB  Pullay stress =        0.00 kB
 VOLUME and BASIS-vectors are now :
 -----------------------------------------------------------------------------
  energy-cutoff  :      600.00
  volume of cell :     2659.59
      direct lattice vectors                 reciprocal lattice vectors
    13.516770000 -0.000000000 -0.000000000     0.073982172 -0.000000000 -0.000000000
     0.000000000 13.894720000  0.000000000     0.000000000  0.071969784 -0.000000000
     0.000000000  0.000000000 14.160960000     0.000000000 -0.000000000  0.070616681
  length of vectors
    13.516770000 13.894720000 14.160960000     0.073982172  0.071969784  0.070616681

VASP's OUTCAR for SbF5 gas, relaxed in r2SCAN+D4
  FREE ENERGIE OF THE ION-ELECTRON SYSTEM (eV)
  ---------------------------------------------------
  free  energy   TOTEN  =       -54.80119840 eV
  energy  without entropy=      -54.80119840  energy(sigma->0) =      -54.80119840
  Edisp (eV):   -0.03067
  in kB      -0.07898    -0.04890    -0.10009    -0.00236    -0.00989     0.00317
  external pressure =       -0.08 kB  Pullay stress =        0.00 kB
 VOLUME and BASIS-vectors are now :
 -----------------------------------------------------------------------------
  energy-cutoff  :      600.00
  volume of cell :     2659.59
      direct lattice vectors                 reciprocal lattice vectors
    13.516770000  0.000000000  0.000000000     0.073982172 -0.000000000 -0.000000000
     0.000000000 13.894720000  0.000000000     0.000000000  0.071969784 -0.000000000
     0.000000000  0.000000000 14.160960000     0.000000000 -0.000000000  0.070616681
  length of vectors
    13.516770000 13.894720000 14.160960000     0.073982172  0.071969784  0.070616681

VASP's OUTCAR for SbF5 gas, relaxed in r2SCAN+rVV10
  FREE ENERGIE OF THE ION-ELECTRON SYSTEM (eV)
  ---------------------------------------------------
  free  energy   TOTEN  =       -52.7099541661 eV
  energy  without entropy=      -52.7099541661  energy(sigma->0) =      -52.70995417
  in kB       -0.0819717     -0.0553154     -0.1007560     -0.0062235     -0.0109076      0.0059919
  external PRESSURE =      -0.0793477 kB  Pullay stress =       0.0000000 kB
 VOLUME and BASIS-vectors are now :
 -----------------------------------------------------------------------------
  energy-cutoff  :      600.00
  volume of cell :     2659.59
      direct lattice vectors                 reciprocal lattice vectors
    13.516770000  0.000000000  0.000000000     0.073982172 -0.000000000 -0.000000000
     0.000000000 13.894720000  0.000000000     0.000000000  0.071969784 -0.000000000
     0.000000000  0.000000000 14.160960000     0.000000000 -0.000000000  0.070616681
  length of vectors
    13.516770000 13.894720000 14.160960000     0.073982172  0.071969784  0.070616681

VASP's OUTCAR for VF4 gas, relaxed in r2SCAN+D3(BJ)
  FREE ENERGIE OF THE ION-ELECTRON SYSTEM (eV)
  ---------------------------------------------------
  free  energy   TOTEN  =       -43.13815010 eV
  energy  without entropy=      -43.13815010  energy(sigma->0) =      -43.13815010
 Edisp (eV)   -0.01687
  in kB      -0.15537    -0.12875    -0.18112    -0.00307    -0.00303    -0.00250
  external pressure =       -0.16 kB  Pullay stress =        0.00 kB
 VOLUME and BASIS-vectors are now :
 -----------------------------------------------------------------------------
  energy-cutoff  :      600.00
  volume of cell :     2705.44
      direct lattice vectors                 reciprocal lattice vectors
    13.641720000 -0.000000000 -0.000000000     0.073304539 -0.000000000 -0.000000000
     0.000000000 13.995400000  0.000000000     0.000000000  0.071452049 -0.000000000
     0.000000000  0.000000000 14.170470000     0.000000000 -0.000000000  0.070569290
  length of vectors
    13.641720000 13.995400000 14.170470000     0.073304539  0.071452049  0.070569290

VASP's OUTCAR for VF4 gas, relaxed in r2SCAN+D4
  FREE ENERGIE OF THE ION-ELECTRON SYSTEM (eV)
  ---------------------------------------------------
  free  energy   TOTEN  =       -43.14001153 eV
  energy  without entropy=      -43.14001153  energy(sigma->0) =      -43.14001153
  Edisp (eV):   -0.01872
  in kB      -0.15489    -0.13022    -0.18146    -0.00309    -0.00312    -0.00210
  external pressure =       -0.16 kB  Pullay stress =        0.00 kB
 VOLUME and BASIS-vectors are now :
 -----------------------------------------------------------------------------
  energy-cutoff  :      600.00
  volume of cell :     2705.44
      direct lattice vectors                 reciprocal lattice vectors
    13.641720000  0.000000000  0.000000000     0.073304539 -0.000000000 -0.000000000
     0.000000000 13.995400000  0.000000000     0.000000000  0.071452049 -0.000000000
     0.000000000  0.000000000 14.170470000     0.000000000 -0.000000000  0.070569290
  length of vectors
    13.641720000 13.995400000 14.170470000     0.073304539  0.071452049  0.070569290

VASP's OUTCAR for VF4 gas, relaxed in r2SCAN+rVV10
  FREE ENERGIE OF THE ION-ELECTRON SYSTEM (eV)
  ---------------------------------------------------
  free  energy   TOTEN  =       -41.4229165711 eV
  energy  without entropy=      -41.4229165711  energy(sigma->0) =      -41.42291657
  in kB       -0.1598595     -0.1390474     -0.2017161     -0.0019718     -0.0048290      0.0034106
  external PRESSURE =      -0.1668743 kB  Pullay stress =       0.0000000 kB
 VOLUME and BASIS-vectors are now :
 -----------------------------------------------------------------------------
  energy-cutoff  :      600.00
  volume of cell :     2705.44
      direct lattice vectors                 reciprocal lattice vectors
    13.641720000  0.000000000  0.000000000     0.073304539 -0.000000000 -0.000000000
     0.000000000 13.995400000  0.000000000     0.000000000  0.071452049 -0.000000000
     0.000000000  0.000000000 14.170470000     0.000000000 -0.000000000  0.070569290
  length of vectors
    13.641720000 13.995400000 14.170470000     0.073304539  0.071452049  0.070569290

